# A search for the whole electrode reaction for F1-1: KGdAl8O14

Its self-consistent runs, the preliminary ones and those for corrections included. Energies and band edges depend on the cutoff and k-points, and different programs and functionals share no zero
| Program | Functional | Cutoff (eV) | Cell | Å³/atom | k-points | Energy (eV) | Pressure (GPa) | Largest force (eV/Å) |
| --- | --- | --- | --- | --- | --- | --- | --- | --- |
| VASP | r2scan+rvv10 (spin) | 500 | Al4O6 | 8.514 | 13 | −95.09788 |  | 0.0294 |
| VASP | r2scan+rvv10 | 600 | Al4O6 | 8.441 | 10 | −95.10422 | 0.030 | 0.0027 |
| VASP | r2scan+rvv10 | 600 | Al4O6 | 8.441 | 32 | −95.10554 | 0.064 | 0.0028 |
| VASP | r2scan+rvv10 (spin) | 500 | Gd4Al4O12 | 10.325 | 10 | −330.23234 |  | 0.0381 |
| VASP | r2scan+rvv10 (spin) | 600 | Gd4Al4O12 | 10.267 | 8 | −330.27771 | 0.022 | 0.0041 |
| VASP | r2scan+rvv10 (spin) | 500 | Gd4Al4O12 | 10.267 | 10 | −330.24620 |  | 0.0051 |
| VASP | r2scan+rvv10 (spin) | 500 | Gd4Al4O12 | 10.267 | 10 | −330.23663 |  | 0.0046 |
| VASP | r2scan+rvv10 (spin) | 500 | Gd4Al4O12 | 10.267 | 10 | −330.24016 |  | 0.0046 |
| VASP | r2scan+rvv10 (spin) | 600 | Gd4Al4O12 | 10.267 | 26 | −330.28981 | −0.015 | 0.0049 |
| VASP | r2scan+rvv10 (spin) | 500 | K16Al16O32 | 14.321 | 4 | −604.81693 |  | 0.1007 |
| VASP | r2scan+rvv10 | 600 | K16Al16O32 | 14.055 | 3 | −604.88695 | −0.032 | 0.0154 |
| VASP | r2scan+rvv10 | 600 | K16Al16O32 | 14.055 | 12 | −604.89090 | −0.039 | 0.0165 |
| VASP | r2scan+rvv10 (spin) | 500 | K2Al22O34 | 10.652 | 4 | −550.91086 |  | 0.0775 |
| VASP | r2scan+rvv10 | 600 | K2Al22O34 | 10.560 | 3 | −550.91784 | 0.015 | 0.0062 |
| VASP | r2scan+rvv10 | 600 | K2Al22O34 | 10.560 | 12 | −550.92272 | 0.005 | 0.0052 |
| VASP | r2scan+rvv10 (spin) | 500 | Gd2Al4 | 20.422 | 8 | −110.71772 |  | 0.0000 |
| VASP | r2scan+rvv10 (spin) | 600 | Gd2Al4 | 20.287 | 8 | −110.73947 | −0.001 | 0.0000 |
| VASP | r2scan+rvv10 (spin) | 500 | Gd2Al4 | 20.287 | 16 | −110.53256 |  | 0.0000 |
| VASP | r2scan+rvv10 (spin) | 500 | Gd2Al4 | 20.287 | 16 | −110.65697 |  | 0.0000 |
| VASP | r2scan+rvv10 (spin) | 500 | Gd4Al8 | 20.287 | 16 | −221.22382 |  | 0.1495 |
| VASP | r2scan+rvv10 (spin) | 500 | Gd4Al8 | 20.287 | 16 | −221.03544 |  | 0.0699 |
| VASP | r2scan+rvv10 (spin) | 600 | Gd2Al4 | 20.287 | 20 | −110.67611 | −0.024 | 0.0000 |
| VASP | r2scan+rvv10 (spin) | 500 | Li3Al2 | 16.378 | 13 | −26.30710 |  | 0.3037 |
| VASP | r2scan+rvv10 | 600 | Li3Al2 | 16.043 | 16 | −26.46804 | −0.002 | 0.0063 |
| VASP | r2scan+rvv10 | 600 | Li3Al2 | 16.043 | 72 | −26.45002 | 0.024 | 0.0553 |
| VASP | r2scan+rvv10 (spin) | 500 | Li2O1 | 7.961 | 16 | −19.90133 |  | 0.0000 |
| VASP | r2scan+rvv10 | 600 | Li2O1 | 7.968 | 10 | −19.90801 | 0.002 | 0.0000 |
| VASP | r2scan+rvv10 | 600 | Li2O1 | 7.968 | 35 | −19.90823 | 0.003 | 0.0000 |
| VASP | r2scan+rvv10 (spin) | 500 | Li4Al2 | 16.700 | 16 | −30.47173 |  | 0.1454 |
| VASP | r2scan+rvv10 | 600 | Li4Al2 | 16.487 | 24 | −30.58895 | −0.032 | 0.0089 |
| VASP | r2scan+rvv10 | 600 | Li4Al2 | 16.487 | 92 | −30.53374 | −0.068 | 0.0680 |
| VASP | r2scan+rvv10 (spin) | 500 | Li40Al8O32 | 9.127 | 5 | −594.12028 |  | 0.1358 |
| VASP | r2scan+rvv10 | 600 | Li40Al8O32 | 9.089 | 4 | −594.29180 | 0.022 | 0.0240 |
| VASP | r2scan+rvv10 | 600 | Li40Al8O32 | 9.089 | 12 | −594.29353 | 0.022 | 0.0238 |
| VASP | r2scan+rvv10 (spin) | 500 | Li9Al4 | 16.547 | 14 | −64.92241 |  | 0.1693 |
| VASP | r2scan+rvv10 | 600 | Li9Al4 | 16.642 | 19 | −65.20295 | −0.045 | 0.0218 |
| VASP | r2scan+rvv10 | 600 | Li9Al4 | 16.642 | 122 | −65.18869 | −0.118 | 0.0415 |
| VASP | r2scan+rvv10 (spin) | 500 | Li16O8 | 7.962 | 12 | −159.20865 |  | 0.0279 |
| VASP | r2scan+rvv10 | 600 | Li16O8 | 7.965 | 8 | −159.26018 | −0.021 | 0.0316 |
| VASP | r2scan+rvv10 | 600 | Li16O8 | 7.965 | 27 | −159.26097 | −0.023 | 0.0314 |
| VASP | r2scan+rvv10 (spin) | 500 | K1 | 78.046 | 8 | −8.09404 |  | 0.0000 |
| VASP | r2scan+rvv10 (spin) | 600 | K1 | 74.978 | 16 | −8.14688 | 0.006 | 0.0000 |
| VASP | r2scan+rvv10 (spin) | 600 | K1 | 75.104 | 16 | −8.14689 | 0.002 | 0.0000 |
| VASP | r2scan+rvv10 | 600 | K1 | 74.978 | 56 | −8.15328 | −0.002 | 0.0000 |
| VASP | r2scan+rvv10 (spin) | 500 | Li1Al1O2 | 7.961 | 28 | −34.36705 |  | 0.0672 |
| VASP | r2scan+rvv10 | 600 | Li1Al1O2 | 7.921 | 16 | −34.37169 | 0.074 | 0.0073 |
| VASP | r2scan+rvv10 | 600 | Li1Al1O2 | 7.921 | 88 | −34.37226 | 0.076 | 0.0078 |
